# Molecular dynamics: survival, melting and thermal motion: Mn2Si3S9O, polymorph F2

The nominal charges in Mn2Si3S9O are Mn +4, Si +4, S -2 and O -2.

Heating polymorph F2 (ordering F2-1, which with any orderings that it stands in for has 100% of the weight at 300 K) at 20 K/ps and zero pressure in the learned potential (240 atoms, classical nuclei, and no surface, so a crystal superheats); ± is the standard error over runs, or half the step between readings if larger
run   mean order stays under 0.25 (K)  all atoms flow (K)  run ended (K)
1     2040                             2080                2320, flowing
2     1920                             1920                2200, flowing
3     2120                             2160                2400, flowing
mean  2027 ± 58                        2053 ± 71

The melt less the crystal, both at 1520 K; ± is from five blocks of 8 ps in all, doubled for their correlation, and leaves out slower swings of the melt, which may not have settled in so short a run
enthalpy, the heat of melting (meV/atom)  99 ± 13
change of volume (Å³/atom)                3.46 ± 0.62

A slab of the crystal beside its melt, which began as a third of the box, 40 ps at each temperature after 4 ps of settling; the rise is between the run's first and last 6 ps, so it misses what melted sooner and can be small where the slab has gone; ± is from the enthalpy's scatter, allowing for its correlation; only growth shows that a run is below the melting point, since a slab can stand this long above it
T (K)  enthalpy's rise (% of the heat of melting)  slab's atoms still in place, steadiest element (%)  melt on the lattice (%)
1210   -4 ± 5                                      100                                                 4 to 3
1360   5 ± 6                                       97                                                  5 to 3
1510   13 ± 6                                      83                                                  5 to 4
1660   22 ± 8                                      17                                                  2 to 2
1810   28 ± 10                                     3                                                   3 to 2
1970   6 ± 11                                      2                                                   3 to 2

Fixed temperatures, 50 ps each; ± is from five blocks; the enthalpy is from the crystal at rest; order is 1 at rest, and falls to 0 in a liquid but also where whole layers slide or groups turn; moves are over the last 40 ps, after settling; relaxed is the last frame at 0 K against the start
T set (K)  found (K)  enthalpy (meV/atom)  V (Å³/atom)     mean order  elements' order  atoms beyond 2 Å, 6 Å (%)  relaxed (meV/atom)
300        302        79.0 ± 0.4           22.858 ± 0.040  0.95        0.94 to 0.98     0, 0                       0.0
575        574        150.9 ± 1.6          22.988 ± 0.040  0.91        0.89 to 0.95     0, 0                       0.0
850        834        222.1 ± 2.1          23.236 ± 0.021  0.86        0.84 to 0.93     0, 0                       0.0
1125       1131       305.9 ± 3.1          23.853 ± 0.087  0.82        0.79 to 0.91     0, 0                       0.5
1400       1389       381.7 ± 2.8          23.719 ± 0.142  0.75        0.71 to 0.87     2, 0                       0.2

Straight lines through the runs set at 300, 575, 850, 1125 and 1400 K, against the temperatures found
volume expansion (10⁻⁶/K)  41 ± 9
heat capacity (k/atom)     3.23 ± 0.04

In polymorph F2 the volume had not settled at fixed temperature: over the 20 ps in which it was averaged, it drifted by −3.9% at 1400 K. So that run's volume and enthalpy aren't equilibrium values, which the ± doesn't cover. The expansion and heat capacity partly measure that drift. The steady runs alone, from 300 to 1125 K, give (51 ± 11) × 10⁻⁶/K and 3.18 ± 0.04 k per atom. The crystal's shorter run for comparison with its melt may be unsettled too, which the ± of the changes in enthalpy and volume on melting don't cover.

Motion with no defects put in: the thermal factor B at 300 K, which is 8π² times an atom's variance along one direction, among those that kept to one site; and the moves from start to end of 40 ps at 1400 K; D is an upper limit where under two atoms went 6 Å
element  B (Å²)       atoms in B  atoms beyond 2 Å  beyond 6 Å  D (cm²/s)
O        1.61 ± 0.05  16          0 of 16           0           not resolved
Si       0.84 ± 0.02  48          0 of 48           0           not resolved
S        1.37 ± 0.02  144         4 of 144          0           not resolved
Mn       1.34 ± 0.03  32          0 of 32           0           not resolved

Configurations for which the potential warned that its answers are less reliable, which the errors here leave out
in                              share (%)
the heating                     19
the runs beside the melt        66
the runs at fixed temperatures  5

Wall time and hardware
Molecular dynamics (heating, beside the melt, fixed temperatures) in the learned potential, 240 to 720 atoms, 448748 configurations: 711 s on one NVIDIA H100


